# HSE06 under pressure for S5: Ba2AuF7

Its self-consistent runs, the preliminary ones and those for corrections included. Energies and band edges depend on the cutoff and k-points, and different programs and functionals share no zero. A gap that is reported also takes in k-points off these meshes
| Program | Functional | Cutoff (eV) | Cell | Å³/atom | k-points | Energy (eV) | Band edges on its mesh (eV) | Pressure (GPa) | Largest force (eV/Å) |
| --- | --- | --- | --- | --- | --- | --- | --- | --- | --- |
| Our DFT code | r2scan+rvv10 | 500 | Ba4Au2F14 | 16.315 | 40 | −61521.75504 | 4.5396 7.0883 | −0.086 | 0.0006 |
| Our DFT code | r2scan+rvv10 | 500 | Ba4Au2F14 | 16.479 | 40 | −61521.74731 | 4.4170 6.9753 | −0.481 | 0.0014 |
| Our DFT code | r2scan+rvv10 | 500 | Ba4Au2F14 | 16.479 | 40 | −61521.74409 | 4.4277 6.9745 | −0.644 | 0.0008 |
| Our DFT code | r2scan+rvv10 | 500 | Ba4Au2F14 | 16.479 | 40 | −61521.74578 | 4.4309 6.9740 | −0.592 | 0.0013 |
| Our DFT code | r2scan+rvv10 | 500 | Ba4Au2F14 | 16.315 | 40 | −61521.75185 | 4.5508 7.0893 | −0.139 | 0.0012 |
| Our DFT code | r2scan+rvv10 | 500 | Ba4Au2F14 | 15.992 | 40 | −61521.73895 | 4.7761 7.3224 | 0.904 | 0.0016 |
| Our DFT code | r2scan+rvv10 | 500 | Ba4Au2F14 | 16.645 | 40 | −61521.73320 | 4.3051 6.8639 | −0.963 | 0.0003 |
| Our DFT code | r2scan+rvv10 | 500 | Ba4Au2F14 | 15.992 | 40 | −61521.73896 | 4.7765 7.3226 | 0.901 | 0.0017 |
| Our DFT code | r2scan+rvv10 | 500 | Ba4Au2F14 | 16.645 | 40 | −61521.73320 | 4.3046 6.8640 | −0.961 | 0.0004 |
| Our DFT code | hse06 | 500 | Ba4Au2F14 | 16.315 | 13 | −61452.90504 | 3.6090 7.6166 |  |  |
| Our DFT code | r2scan+rvv10 | 500 | Ba4Au2F14 | 15.992 | 13 | −61521.73890 | 4.7802 7.3226 |  |  |
| Our DFT code | r2scan+rvv10 | 500 | Ba4Au2F14 | 16.315 | 13 | −61521.75504 | 4.5427 7.0883 |  |  |
| Our DFT code | r2scan+rvv10 | 500 | Ba4Au2F14 | 16.645 | 13 | −61521.73322 | 4.3073 6.8640 |  |  |
| Our DFT code | hse06 | 500 | Ba4Au2F14 | 15.992 | 13 | −61452.79260 | 3.8409 7.8959 |  |  |
| Our DFT code | hse06 | 500 | Ba4Au2F14 | 16.315 | 13 | −61452.91690 | 3.6026 7.6631 |  |  |
| Our DFT code | hse06 | 500 | Ba4Au2F14 | 16.645 | 13 | −61453.00373 | 3.3660 7.4403 |  |  |
